# Thermoelectric transport: CaTi2V4O15, polymorph F1

The nominal charges in CaTi2V4O15 are Ca +2, Ti +4, V +5 and O -2.

Seebeck coefficient from the bands alone at 300 K, by net doping, for F1-1 with a gap of 4.17 eV, in μV/K (VASP, r²SCAN without spin–orbit coupling; BoltzTraP2; ± is the largest change with a tenth of the k-points left out)
| State | Carriers | 10¹⁸ per cm³ | 10¹⁹ | 10²⁰ | 10¹⁹, with the rate following the density of states |
| --- | --- | --- | --- | --- | --- |
| F1-1 | holes (too heavy for band transport) | +730 | +531 ± 1 | +331 | +556 |
| F1-1 | electrons (too heavy for band transport) | −633 | −434 ± 1 | −235 | −435 |

No power factor or zT
Neither is given for holes and electrons, since their scattering wasn't calculated.
